# A search for the first reaction for S10: In3Ag3N4O16

Its self-consistent runs, the preliminary ones and those for corrections included. Energies and band edges depend on the cutoff and k-points, and different programs and functionals share no zero
| Program | Functional | Cutoff (eV) | Cell | Å³/atom | k-points | Energy (eV) | Pressure (GPa) | Largest force (eV/Å) |
| --- | --- | --- | --- | --- | --- | --- | --- | --- |
| VASP | r2scan+rvv10 (spin) | 500 | In16O24 | 13.093 | 4 | −570.43758 |  | 0.0326 |
| VASP | r2scan+rvv10 | 600 | In16O24 | 13.003 | 3 | −570.41631 | 0.024 | 0.0049 |
| VASP | r2scan+rvv10 | 600 | In16O24 | 13.003 | 8 | −570.43170 | 0.065 | 0.0064 |
| VASP | r2scan+rvv10 (spin) | 500 | Ag8N8O24 | 13.100 | 6 | −373.24293 |  | 0.2237 |
| VASP | r2scan+rvv10 | 600 | Ag8N8O24 | 12.211 | 5 | −373.83251 | −0.008 | 0.0075 |
| VASP | r2scan+rvv10 | 600 | Ag8N8O24 | 12.211 | 16 | −373.83297 | −0.107 | 0.0080 |
| VASP | r2scan+rvv10 (spin) | 500 | In1N5O14 | 13.765 | 6 | −156.62825 |  | 0.7250 |
| VASP | r2scan+rvv10 | 600 | In1N5O14 | 12.179 | 6 | −156.93611 | −0.081 | 0.0377 |
| VASP | r2scan+rvv10 | 600 | In1N5O14 | 12.186 | 6 | −156.93715 | 0.017 | 0.0090 |
| VASP | r2scan+rvv10 | 600 | In1N5O14 | 12.186 | 18 | −156.93762 | −0.171 | 0.0089 |
| VASP | r2scan+rvv10 | 600 | O1H2 | 650.000 | 1 | −15.06425 | −0.002 | 0.0013 |
| VASP | r2scan+rvv10 | 600 | O1H2 | 650.000 | 1 | −15.06427 | −0.002 | 0.0012 |
| VASP | r2scan+rvv10 (spin) | 500 | H24O12 | 7.553 | 6 | −189.25167 |  | 0.1471 |
| VASP | r2scan+rvv10 | 600 | H24O12 | 7.623 | 6 | −189.36414 | 0.038 | 0.0126 |
| VASP | r2scan+rvv10 | 600 | H24O12 | 7.623 | 16 | −189.36394 | −0.233 | 0.0126 |
| VASP | r2scan+rvv10 (spin) | 500 | H24O12 | 7.799 | 6 | −189.14530 |  | 0.1302 |
| VASP | r2scan+rvv10 | 600 | H24O12 | 7.701 | 6 | −189.29032 | 0.011 | 0.0062 |
| VASP | r2scan+rvv10 | 600 | H24O12 | 7.701 | 18 | −189.29003 | −0.193 | 0.0065 |
| VASP | r2scan+rvv10 (spin) | 500 | H8O4 | 6.227 | 12 | −63.04217 |  | 0.1829 |
| VASP | r2scan+rvv10 | 600 | H8O4 | 6.065 | 12 | −63.09342 | 0.128 | 0.0228 |
| VASP | r2scan+rvv10 | 600 | H8O4 | 6.065 | 40 | −63.09322 | −0.156 | 0.0229 |
| VASP | r2scan+rvv10 (spin) | 500 | In2H2O4 | 9.994 | 18 | −87.36744 |  | 0.1048 |
| VASP | r2scan+rvv10 | 600 | In2H2O4 | 9.930 | 16 | −87.36784 | 0.122 | 0.0065 |
| VASP | r2scan+rvv10 | 600 | In2H2O4 | 9.930 | 54 | −87.36928 | 0.015 | 0.0069 |
| VASP | r2scan+rvv10 (spin) | 500 | In2H12N6O24 | 9.880 | 6 | −313.55321 |  | 0.2294 |
| VASP | r2scan+rvv10 | 600 | In2H12N6O24 | 9.298 | 4 | −313.94194 | 0.051 | 0.0323 |
| VASP | r2scan+rvv10 | 600 | In2H12N6O24 | 9.298 | 12 | −313.94190 | −0.085 | 0.0321 |
| VASP | r2scan+rvv10 (spin) | 500 | Ag8N8O24 | 12.975 | 6 | −373.12702 |  | 0.2154 |
| VASP | r2scan+rvv10 | 600 | Ag8N8O24 | 12.205 | 5 | −373.83211 | 0.013 | 0.0277 |
| VASP | r2scan+rvv10 | 600 | Ag8N8O24 | 12.205 | 16 | −373.83377 | −0.108 | 0.0269 |
| VASP | r2scan+rvv10 (spin) | 500 | Ag2N2O6 | 12.947 | 10 | −93.27181 |  | 0.2843 |
| VASP | r2scan+rvv10 | 600 | Ag2N2O6 | 11.998 | 5 | −93.43185 | −0.008 | 0.0122 |
| VASP | r2scan+rvv10 | 600 | Ag2N2O6 | 11.998 | 28 | −93.43222 | −0.117 | 0.0118 |
